# Excerpts of the DFT runs: Mn5Co3F26

Calculated with VASP (r²SCAN+rVV10).

The nominal charges in Mn5Co3F26 are Mn +4, Co +2 and F -1.

VASP, the last line of OSZICAR for every state that had DFT:
polymorph F1, state F1-7, 34 atoms: 1 F= -.28238686E+03 E0= -.28238384E+03  d E =-.602690E-02  mag=    25.9999
    E0 / atoms = -282.38384 / 34 = -8.30541 eV
polymorph F2, state F2-14, 34 atoms: 1 F= -.28226439E+03 E0= -.28226162E+03  d E =-.554704E-02  mag=    26.0000
    E0 / atoms = -282.26162 / 34 = -8.30181 eV
polymorph F1, state F1-10, 34 atoms: 1 F= -.28210551E+03 E0= -.28208955E+03  d E =-.319242E-01  mag=    27.6765
    E0 / atoms = -282.08955 / 34 = -8.29675 eV
polymorph F1, state F1-1, 34 atoms: 1 F= -.28208476E+03 E0= -.28207664E+03  d E =-.162494E-01  mag=    28.0001
    E0 / atoms = -282.07664 / 34 = -8.29637 eV
polymorph S91, state S85, 34 atoms: 1 F= -.28200303E+03 E0= -.28200303E+03  d E =-.735935E-43  mag=    24.0000
    E0 / atoms = -282.00303 / 34 = -8.29421 eV
polymorph F2, state F2-1, 34 atoms: 1 F= -.28197689E+03 E0= -.28197008E+03  d E =-.136142E-01  mag=    27.9997
    E0 / atoms = -281.97008 / 34 = -8.29324 eV
polymorph F2, state F2-9, 34 atoms: 1 F= -.28195977E+03 E0= -.28195977E+03  d E =-.706910E-06  mag=    28.0000
    E0 / atoms = -281.95977 / 34 = -8.29293 eV
polymorph S55, state S55, 34 atoms: 1 F= -.28190891E+03 E0= -.28187856E+03  d E =-.606925E-01  mag=    27.5142
    E0 / atoms = -281.87856 / 34 = -8.29055 eV
polymorph S61, state S61, 34 atoms: 1 F= -.28187422E+03 E0= -.28187159E+03  d E =-.526623E-02  mag=    26.0000
    E0 / atoms = -281.87159 / 34 = -8.29034 eV
polymorph S61, state S56, 34 atoms: 1 F= -.28188111E+03 E0= -.28186584E+03  d E =-.305505E-01  mag=    25.9068
    E0 / atoms = -281.86584 / 34 = -8.29017 eV
polymorph F2, state F2-17, 34 atoms: 1 F= -.28180463E+03 E0= -.28178611E+03  d E =-.370440E-01  mag=    27.7118
    E0 / atoms = -281.78611 / 34 = -8.28783 eV
polymorph F3, state F3-7, 34 atoms: 1 F= -.28177881E+03 E0= -.28177101E+03  d E =-.155965E-01  mag=    28.0005
    E0 / atoms = -281.77101 / 34 = -8.28738 eV
polymorph F1, state F1-5, 34 atoms: 1 F= -.28176563E+03 E0= -.28175200E+03  d E =-.272494E-01  mag=    28.7874
    E0 / atoms = -281.75200 / 34 = -8.28682 eV
polymorph F1, state F1-SQS, 34 atoms: 1 F= -.28168764E+03 E0= -.28167739E+03  d E =-.204996E-01  mag=    29.1463
    E0 / atoms = -281.67739 / 34 = -8.28463 eV
polymorph S55, state S59, 34 atoms: 1 F= -.28163868E+03 E0= -.28163807E+03  d E =-.122443E-02  mag=    28.0000
    E0 / atoms = -281.63807 / 34 = -8.28347 eV
polymorph F3, state F3-18, 34 atoms: 1 F= -.28158064E+03 E0= -.28156388E+03  d E =-.335133E-01  mag=    27.7227
    E0 / atoms = -281.56388 / 34 = -8.28129 eV
polymorph F3, state F3-1, 34 atoms: 1 F= -.28143814E+03 E0= -.28142014E+03  d E =-.360031E-01  mag=    28.6987
    E0 / atoms = -281.42014 / 34 = -8.27706 eV
polymorph S61, state S74, 34 atoms: 1 F= -.28143388E+03 E0= -.28141837E+03  d E =-.310211E-01  mag=    27.9896
    E0 / atoms = -281.41837 / 34 = -8.27701 eV
polymorph F3, state F3-12, 34 atoms: 1 F= -.28134220E+03 E0= -.28133125E+03  d E =-.219042E-01  mag=    29.1627
    E0 / atoms = -281.33125 / 34 = -8.27445 eV
polymorph S301, state S301, 34 atoms: 1 F= -.28101593E+03 E0= -.28101501E+03  d E =-.184654E-02  mag=    28.0000
    E0 / atoms = -281.01501 / 34 = -8.26515 eV
polymorph S301, state S396, 34 atoms: 1 F= -.28099492E+03 E0= -.28097706E+03  d E =-.357357E-01  mag=    26.9197
    E0 / atoms = -280.97706 / 34 = -8.26403 eV
polymorph S679, state S679, 34 atoms: 1 F= -.28082302E+03 E0= -.28079261E+03  d E =-.608291E-01  mag=    27.9341
    E0 / atoms = -280.79261 / 34 = -8.25861 eV
polymorph S763, state S763, 34 atoms: 1 F= -.28055685E+03 E0= -.28055685E+03  d E =-.649814E-19  mag=    30.0000
    E0 / atoms = -280.55685 / 34 = -8.25167 eV
The same for the competing phases that are in no reaction up to 1200 K:
F3Mn (a lone molecule), 4 atoms: 1 F= -.33035089E+02 E0= -.33035089E+02  d E =-.546102E-13  mag=     4.0000
    E0 / atoms = -33.03509 / 4 = -8.25877 eV

VASP's OSZICAR for state F2-14:
       N       E                     dE             d eps       ncg     rms          rms(c)
DAV:   1     0.915792232336E+04    0.91579E+04   -0.14584E+05 61275   0.312E+03
DAV:   2     0.183833515018E+04   -0.73196E+04   -0.66507E+04 58620   0.131E+03
DAV:   3    -0.146791473452E+03   -0.19851E+04   -0.18405E+04 79650   0.783E+02
DAV:   4    -0.420180787009E+03   -0.27339E+03   -0.24684E+03 80400   0.334E+02
DAV:   5    -0.461554973904E+03   -0.41374E+02   -0.38223E+02 83625   0.175E+02
DAV:   6    -0.466893004214E+03   -0.53380E+01   -0.51493E+01 83970   0.677E+01    0.586E+01
DAV:   7    -0.298589388997E+03    0.16830E+03   -0.24549E+02 75405   0.185E+02    0.564E+01
DAV:   8    -0.293769575519E+03    0.48198E+01   -0.71619E+01 78135   0.906E+01    0.524E+01
DAV:   9    -0.280684987390E+03    0.13085E+02   -0.12627E+02 82455   0.892E+01    0.356E+01
DAV:  10    -0.280626421634E+03    0.58566E-01   -0.43115E+01 78000   0.694E+01    0.364E+01
DAV:  11    -0.279080272433E+03    0.15461E+01   -0.25331E+01 73140   0.556E+01    0.229E+01
DAV:  12    -0.279851691723E+03   -0.77142E+00   -0.66660E+00 76440   0.213E+01    0.230E+01
DAV:  13    -0.279677324157E+03    0.17437E+00   -0.15411E+00 77280   0.116E+01    0.175E+01
DAV:  14    -0.280818612532E+03   -0.11413E+01   -0.15233E+00 78975   0.181E+01    0.132E+01
DAV:  15    -0.281288040024E+03   -0.46943E+00   -0.34962E-01 82935   0.793E+00    0.120E+01
DAV:  16    -0.281988751118E+03   -0.70071E+00   -0.13762E+00 76335   0.263E+01    0.610E+00
DAV:  17    -0.281910549918E+03    0.78201E-01   -0.10472E+00 80625   0.159E+01    0.547E+00
DAV:  18    -0.282076904854E+03   -0.16635E+00   -0.30816E-01 81285   0.136E+01    0.379E+00
DAV:  19    -0.282128006304E+03   -0.51101E-01   -0.14206E-01 83205   0.687E+00    0.233E+00
DAV:  20    -0.282203104192E+03   -0.75098E-01   -0.76531E-02 82110   0.501E+00    0.144E+00
DAV:  21    -0.282236879091E+03   -0.33775E-01   -0.26521E-02 82470   0.321E+00    0.870E-01
DAV:  22    -0.282245153582E+03   -0.82745E-02   -0.20580E-02 83880   0.244E+00    0.642E-01
DAV:  23    -0.282245668424E+03   -0.51484E-03   -0.11241E-02 83235   0.220E+00    0.575E-01
DAV:  24    -0.282248378630E+03   -0.27102E-02   -0.41629E-03 82605   0.131E+00    0.383E-01
DAV:  25    -0.282250330872E+03   -0.19522E-02   -0.41810E-03 83175   0.117E+00    0.264E-01
DAV:  26    -0.282251487267E+03   -0.11564E-02   -0.16632E-03 81810   0.599E-01    0.212E-01
DAV:  27    -0.282252313963E+03   -0.82670E-03   -0.92395E-04 60045   0.423E-01    0.205E-01
DAV:  28    -0.282253642433E+03   -0.13285E-02   -0.24182E-03 68355   0.666E-01    0.198E-01
DAV:  29    -0.282255113421E+03   -0.14710E-02   -0.33563E-03 77625   0.754E-01    0.187E-01
DAV:  30    -0.282257242501E+03   -0.21291E-02   -0.85785E-03 76875   0.121E+00    0.173E-01
DAV:  31    -0.282259515800E+03   -0.22733E-02   -0.15261E-02 81420   0.156E+00    0.166E-01
DAV:  32    -0.282261302412E+03   -0.17866E-02   -0.73325E-03 81315   0.102E+00    0.160E-01
DAV:  33    -0.282262471343E+03   -0.11689E-02   -0.12227E-02 80700   0.137E+00    0.161E-01
DAV:  34    -0.282263383697E+03   -0.91235E-03   -0.22198E-03 71490   0.561E-01    0.142E-01
DAV:  35    -0.282263514282E+03   -0.13059E-03   -0.11039E-02 79470   0.133E+00    0.126E-01
DAV:  36    -0.282264196103E+03   -0.68182E-03   -0.13078E-03 68280   0.422E-01    0.870E-02
DAV:  37    -0.282264268685E+03   -0.72582E-04   -0.11442E-03 66060   0.450E-01    0.667E-02
DAV:  38    -0.282264365158E+03   -0.96473E-04   -0.25457E-04 57345   0.214E-01    0.523E-02
DAV:  39    -0.282264381929E+03   -0.16771E-04   -0.16744E-04 48960   0.186E-01    0.397E-02
DAV:  40    -0.282264391528E+03   -0.95993E-05   -0.53268E-05 41295   0.138E-01
   1 F= -.28226439E+03 E0= -.28226162E+03  d E =-.554704E-02  mag=    26.0000

VASP's OUTCAR for state F2-14, positions and forces, with the atoms in the order F F F F F F F F F F F F F F F F F F F F F F F F F F Mn Mn Mn Mn Mn Co Co Co:
 POSITION                                       TOTAL-FORCE (eV/Angst)
 -----------------------------------------------------------------------------------
     -1.24977      2.33219     11.89689        -0.001070      0.005172     -0.001817
      4.17078      4.38500      2.84894         0.003203      0.001270      0.002202
      1.08477      1.70357     11.05871        -0.000766     -0.003175     -0.002870
      1.80256      4.95924      3.74820         0.000267     -0.002175     -0.002712
      1.21881     -0.05539      8.46309        -0.002102      0.003176      0.003241
      2.06545      3.54026      1.62986        -0.003903      0.002521      0.010441
      0.81760      3.12194     13.17782         0.011081     -0.001552     -0.002590
      3.56673      4.61033      7.52636         0.000420     -0.001417     -0.005021
      0.84345      3.68454      6.22408         0.003925      0.003909     -0.014292
     -1.41545      2.18729     14.67903        -0.001998      0.000835     -0.005282
      4.30973      4.46549      0.16510         0.000952     -0.002381      0.009680
     -0.32626      3.41324      9.71228        -0.005814     -0.002751     -0.007301
      1.79699      2.45535      8.43698        -0.000848      0.009165      0.001688
      3.65821      1.72360      0.19476        -0.006224     -0.005852      0.004184
      3.57193      1.86610      2.86426        -0.004857     -0.000292      0.003785
     -0.36594      0.67652      5.00940        -0.000863     -0.004481      0.010486
     -0.59801      4.81018     11.87834         0.000026      0.001502      0.006470
      3.34868      0.79422      9.64307         0.002823     -0.002668      0.003637
      3.30561      3.27856      4.97749         0.010497     -0.000765      0.018305
      0.78262      0.92072      1.55492         0.006988      0.003369      0.009019
      2.12663      0.50973     13.36398        -0.003079      0.002543     -0.006273
     -0.79655      1.91401      7.52163         0.002433     -0.000849     -0.000565
      2.05647      1.04660      6.32616        -0.005282      0.001234     -0.010589
      1.74764      4.19482     11.03856         0.001114     -0.004392      0.001194
      1.19725      2.42288      3.76311        -0.003857     -0.000803     -0.001073
     -0.76728      4.94074     14.65172         0.010356      0.007373     -0.005393
      0.24896      3.26190     11.45585         0.001463     -0.005132      0.005174
      2.69626      3.40432      3.38142        -0.006615      0.003130     -0.015305
      2.67257      0.92901      7.92000        -0.000264     -0.004400     -0.002985
      0.17674      0.78177      3.40048         0.000506      0.006864     -0.015966
     -2.26567      0.63955     15.08329        -0.007105     -0.001494      0.005793
      0.21071      3.26137     15.07448        -0.003838      0.001621     -0.002001
      2.72482      0.65032     11.47115        -0.002999      0.001663      0.000285
      0.24853      3.55291      7.81702         0.005430     -0.010771      0.006452
 -----------------------------------------------------------------------------------
    total drift:                                0.015043     -0.011754     -0.014302
